# A search for the first reaction for S1: Mn3Sn2SO9

Its self-consistent runs, the preliminary ones and those for corrections included. Energies and band edges depend on the cutoff and k-points, and different programs and functionals share no zero
| Program | Functional | Cutoff (eV) | Cell | Å³/atom | k-points | Energy (eV) | Pressure (GPa) | Largest force (eV/Å) |
| --- | --- | --- | --- | --- | --- | --- | --- | --- |
| VASP | r2scan+rvv10 (spin) | 500 | Mn16O24 | 10.415 | 4 | −453.12808 |  | 4.1524 |
| VASP | r2scan+rvv10 (spin) | 600 | Mn16O24 | 10.373 | 4 | −480.54117 | −0.029 | 0.0261 |
| VASP | r2scan+rvv10 (spin) | 500 | Mn16O24 | 10.373 | 7 | −478.94469 |  | 0.3851 |
| VASP | r2scan+rvv10 (spin) | 500 | Mn16O24 | 10.373 | 7 | −480.37016 |  | 0.0351 |
| VASP | r2scan+rvv10 (spin) | 500 | Mn16O24 | 10.373 | 14 | −479.34915 |  | 0.3776 |
| VASP | r2scan+rvv10 (spin) | 600 | Mn16O24 | 10.334 | 10 | −479.89244 | −0.001 | 0.0186 |
| VASP | r2scan+rvv10 (spin) | 600 | Mn16O24 | 10.373 | 11 | −480.52871 | −0.056 | 0.0249 |
| VASP | r2scan+rvv10 (spin) | 600 | Mn16O24 | 10.334 | 21 | −479.89214 | 0.018 | 0.0180 |
| VASP | r2scan+rvv10 (spin) | 500 | Mn1S2 | 19.612 | 17 | −34.07931 |  | 0.0379 |
| VASP | r2scan+rvv10 (spin) | 600 | Mn1S2 | 18.336 | 17 | −34.11608 | −0.089 | 0.0013 |
| VASP | r2scan+rvv10 (spin) | 600 | Mn1S2 | 18.296 | 24 | −34.11694 | 0.001 | 0.0048 |
| VASP | r2scan+rvv10 (spin) | 600 | Mn1S2 | 18.296 | 69 | −34.12774 | −0.049 | 0.0078 |
| VASP | r2scan+rvv10 (spin) | 500 | Mn2S4 | 18.296 | 34 | −68.14546 |  | 0.1055 |
| VASP | r2scan+rvv10 (spin) | 500 | Mn1S2 | 18.296 | 29 | −34.11404 |  | 0.0067 |
| VASP | r2scan+rvv10 (spin) | 500 | Mn1S2 | 18.296 | 28 | −34.11141 |  | 0.0088 |
| VASP | r2scan+rvv10 (spin) | 500 | Mn2S4 | 18.296 | 16 | −68.22315 |  | 0.0239 |
| VASP | r2scan+rvv10 (spin) | 500 | Mn2S4 | 18.296 | 36 | −68.14168 |  | 0.1007 |
| VASP | r2scan+rvv10 (spin) | 500 | Mn4S8 | 18.296 | 8 | −136.44601 |  | 0.0182 |
| VASP | r2scan+rvv10 (spin) | 600 | Mn1S2 | 18.296 | 56 | −34.12763 | −0.041 | 0.0070 |
| VASP | r2scan+rvv10 (spin) | 500 | Mn1S2 | 19.612 | 54 | −34.09372 |  | 0.0431 |
| VASP | r2scan+rvv10 (spin) | 500 | Mn2S4 | 19.612 | 92 | −68.11306 |  | 0.1629 |
| VASP | r2scan+rvv10 (spin) | 500 | Mn1S2 | 19.612 | 69 | −34.09368 |  | 0.0434 |
| VASP | r2scan+rvv10 (spin) | 500 | Sn2O4 | 12.091 | 15 | −83.33456 |  | 0.0493 |
| VASP | r2scan+rvv10 | 600 | Sn2O4 | 12.022 | 12 | −83.33614 | −0.017 | 0.0026 |
| VASP | r2scan+rvv10 | 600 | Sn2O4 | 12.022 | 42 | −83.34061 | 0.068 | 0.0047 |
| VASP | r2scan+rvv10 (spin) | 500 | Mn4S4O16 | 12.329 | 9 | −229.85658 |  | 0.2133 |
| VASP | r2scan+rvv10 (spin) | 600 | Mn4S4O16 | 12.118 | 6 | −230.04717 | −0.018 | 0.0132 |
| VASP | r2scan+rvv10 (spin) | 500 | Mn4S4O16 | 12.118 | 9 | −229.92734 |  | 0.0521 |
| VASP | r2scan+rvv10 (spin) | 500 | Mn4S4O16 | 12.118 | 9 | −229.89858 |  | 0.0365 |
| VASP | r2scan+rvv10 (spin) | 500 | Mn4S4O16 | 12.118 | 9 | −229.91688 |  | 0.0459 |
| VASP | r2scan+rvv10 (spin) | 500 | Mn4S4O16 | 12.118 | 9 | −229.94240 |  | 0.0603 |
| VASP | r2scan+rvv10 (spin) | 600 | Mn4S4O16 | 12.118 | 24 | −230.09184 | −0.092 | 0.0395 |
| VASP | r2scan+rvv10 | 600 | C1O2 | 650.000 | 1 | −25.19194 | −0.000 | 0.0065 |
| VASP | r2scan+rvv10 | 600 | C1O2 | 650.000 | 1 | −25.19194 | −0.000 | 0.0066 |
| VASP | r2scan+rvv10 (spin) | 500 | C4O8 | 17.268 | 4 | −101.83379 |  | 0.3835 |
| VASP | r2scan+rvv10 | 600 | C4O8 | 13.412 | 4 | −102.13509 | −0.075 | 0.0238 |
| VASP | r2scan+rvv10 | 600 | C4O8 | 13.446 | 4 | −102.13466 | −0.008 | 0.0006 |
| VASP | r2scan+rvv10 | 600 | C4O8 | 13.446 | 15 | −102.13500 | −0.185 | 0.0004 |
| VASP | r2scan+rvv10 (spin) | 500 | C4O8 | 14.733 | 6 | −102.00402 |  | 0.3249 |
| VASP | r2scan+rvv10 | 600 | C4O8 | 13.441 | 4 | −102.13432 | −0.038 | 0.0099 |
| VASP | r2scan+rvv10 | 600 | C4O8 | 13.441 | 15 | −102.13514 | −0.208 | 0.0097 |
| VASP | r2scan+rvv10 (spin) | 500 | C2O4 | 14.759 | 18 | −50.96311 |  | 0.3321 |
| VASP | r2scan+rvv10 | 600 | C2O4 | 13.429 | 15 | −51.01568 | −0.078 | 0.0307 |
| VASP | r2scan+rvv10 | 600 | C2O4 | 13.429 | 60 | −51.01582 | −0.233 | 0.0301 |
| VASP | r2scan+rvv10 (spin) | 500 | Mn2C2O6 | 10.236 | 13 | −104.18876 |  | 0.1853 |
| VASP | r2scan+rvv10 (spin) | 600 | Mn2C2O6 | 10.110 | 7 | −104.23451 | −0.016 | 0.0002 |
| VASP | r2scan+rvv10 (spin) | 500 | Mn2C2O6 | 10.110 | 10 | −104.24283 |  | 0.0667 |
| VASP | r2scan+rvv10 (spin) | 500 | Mn2C2O6 | 10.110 | 10 | −104.19689 |  | 0.0339 |
| VASP | r2scan+rvv10 (spin) | 500 | Mn4C4O12 | 10.110 | 16 | −208.44387 |  | 0.0815 |
| VASP | r2scan+rvv10 (spin) | 500 | Mn2C2O6 | 10.110 | 13 | −104.19651 |  | 0.0361 |
| VASP | r2scan+rvv10 (spin) | 500 | Mn4C4O12 | 10.110 | 16 | −208.45884 |  | 0.0773 |
| VASP | r2scan+rvv10 (spin) | 500 | Mn4C4O12 | 10.110 | 5 | −208.43880 |  | 0.0619 |
| VASP | r2scan+rvv10 (spin) | 600 | Mn2C2O6 | 10.110 | 28 | −104.28165 | −0.460 | 0.0304 |
| VASP | r2scan+rvv10 (spin) | 500 | Sn12O24 | 12.013 | 6 | −499.65001 |  | 0.0407 |
| VASP | r2scan+rvv10 | 600 | Sn12O24 | 11.934 | 6 | −499.66321 | 0.077 | 0.0116 |
| VASP | r2scan+rvv10 | 600 | Sn12O24 | 11.934 | 18 | −499.67825 | 0.056 | 0.0099 |
| VASP | r2scan+rvv10 (spin) | 500 | Mn6O8 | 11.164 | 8 | −171.78652 |  | 0.0314 |
| VASP | r2scan+rvv10 (spin) | 600 | Mn6O8 | 11.203 | 8 | −171.84265 | −0.045 | 0.0087 |
| VASP | r2scan+rvv10 (spin) | 600 | Mn6O8 | 11.203 | 21 | −171.84266 | −0.047 | 0.0091 |
| VASP | r2scan+rvv10 (spin) | 500 | Mn6O8 | 11.203 | 12 | −172.09129 |  | 0.2439 |
| VASP | r2scan+rvv10 (spin) | 500 | Mn6O8 | 11.203 | 12 | −171.78901 |  | 0.0216 |
| VASP | r2scan+rvv10 (spin) | 500 | Mn6O8 | 11.203 | 12 | −172.17919 |  | 0.1268 |
| VASP | r2scan+rvv10 (spin) | 500 | Mn6O8 | 11.203 | 18 | −172.27455 |  | 0.2001 |
| VASP | r2scan+rvv10 (spin) | 600 | Mn6O8 | 11.008 | 8 | −172.36943 | 0.025 | 0.0119 |
| VASP | r2scan+rvv10 (spin) | 500 | Sn4Mn4O16 | 10.534 | 8 | −302.06195 |  | 0.0980 |
| VASP | r2scan+rvv10 (spin) | 600 | Sn4Mn4O16 | 10.441 | 8 | −302.14802 | 0.194 | 0.0077 |
| VASP | r2scan+rvv10 | 500 | Sn4Mn4O16 | 10.441 | 8 | −293.02109 |  | 0.5427 |
| VASP | r2scan+rvv10 (spin) | 500 | Sn4Mn4O16 | 10.441 | 8 | −302.07316 |  | 0.0187 |
| VASP | r2scan+rvv10 (spin) | 500 | Sn4Mn4O16 | 10.441 | 8 | −302.02552 |  | 0.0551 |
| VASP | r2scan+rvv10 (spin) | 500 | Sn4Mn4O16 | 10.441 | 8 | −302.06979 |  | 0.0268 |
| VASP | r2scan+rvv10 (spin) | 600 | Sn4Mn4O16 | 10.441 | 24 | −302.15059 | 0.155 | 0.0084 |
